# A pull to the peak of the stress for F2-1: Hf8GaMo4

Its self-consistent runs, the preliminary ones and those for corrections included. Energies and band edges depend on the cutoff and k-points, and different programs and functionals share no zero
| Program | Functional | Cutoff (eV) | Cell | Å³/atom | k-points | Energy (eV) | Pressure (GPa) | Largest force (eV/Å) |
| --- | --- | --- | --- | --- | --- | --- | --- | --- |
| Our DFT code | r2scan+rvv10 | 500 | Hf16Mo8Ga2 | 19.043 | 34 | −298994.98847 | −0.007 | 0.0081 |
| Our DFT code | r2scan+rvv10 | 500 | Hf16Mo8Ga2 | 19.043 | 56 | −298994.99569 | −0.010 | 0.0331 |
| Our DFT code | r2scan+rvv10 | 500 | Hf16Mo8Ga2 | 19.126 | 54 | −298994.95991 | −0.688 | 0.0008 |
| Our DFT code | r2scan+rvv10 | 500 | Hf16Mo8Ga2 | 19.318 | 54 | −298994.92507 | −2.026 | 0.0005 |
| Our DFT code | r2scan+rvv10 | 500 | Hf16Mo8Ga2 | 19.318 | 54 | −298994.92442 | −2.007 | 0.0017 |
| Our DFT code | r2scan+rvv10 | 500 | Hf16Mo8Ga2 | 19.125 | 54 | −298994.93433 | −0.646 | 0.0020 |
| Our DFT code | r2scan+rvv10 | 500 | Hf16Mo8Ga2 | 19.113 | 54 | −298994.96022 | −0.598 | 0.0009 |
| Our DFT code | r2scan+rvv10 | 500 | Hf16Mo8Ga2 | 19.310 | 54 | −298994.58808 | −2.197 | 0.0007 |
| Our DFT code | r2scan+rvv10 | 500 | Hf16Mo8Ga2 | 19.280 | 54 | −298994.59152 | −1.998 | 0.0005 |
| Our DFT code | r2scan+rvv10 | 500 | Hf16Mo8Ga2 | 19.273 | 54 | −298994.59215 | −1.955 | 0.0010 |
| Our DFT code | r2scan+rvv10 | 500 | Hf16Mo8Ga2 | 19.455 | 54 | −298993.64073 | −3.290 | 0.0058 |
| Our DFT code | r2scan+rvv10 | 500 | Hf16Mo8Ga2 | 19.460 | 54 | −298993.64443 | −3.331 | 0.0062 |
| Our DFT code | r2scan+rvv10 | 500 | Hf16Mo8Ga2 | 19.614 | 54 | −298992.42382 | −4.286 | 0.0105 |
| Our DFT code | r2scan+rvv10 | 500 | Hf16Mo8Ga2 | 19.543 | 54 | −298992.43004 | −3.832 | 0.0033 |
| Our DFT code | r2scan+rvv10 | 500 | Hf16Mo8Ga2 | 19.592 | 54 | −298991.12611 | −3.651 | 0.0067 |
| Our DFT code | r2scan+rvv10 | 500 | Hf16Mo8Ga2 | 19.618 | 54 | −298991.12894 | −3.822 | 0.0088 |
| Our DFT code | r2scan+rvv10 | 500 | Hf16Mo8Ga2 | 19.660 | 54 | −298990.13573 | −3.592 | 0.0034 |
| Our DFT code | r2scan+rvv10 | 500 | Hf16Mo8Ga2 | 19.428 | 54 | −298990.17990 | −2.021 | 0.0027 |
| Our DFT code | r2scan+rvv10 | 500 | Hf16Mo8Ga2 | 19.376 | 54 | −298990.18242 | −1.656 | 0.0041 |
| Our DFT code | r2scan+rvv10 | 500 | Hf16Mo8Ga2 | 19.376 | 54 | −298990.18246 | −1.661 | 0.0072 |
| Our DFT code | r2scan+rvv10 | 500 | Hf16Mo8Ga2 | 19.585 | 54 | −298991.77904 | −3.886 | 0.0046 |
| Our DFT code | r2scan+rvv10 | 500 | Hf16Mo8Ga2 | 19.591 | 54 | −298991.77947 | −3.930 | 0.0060 |
| Our DFT code | r2scan+rvv10 | 500 | Hf16Mo8Ga2 | 19.643 | 54 | −298990.53930 | −3.728 | 0.0053 |
| Our DFT code | r2scan+rvv10 | 500 | Hf16Mo8Ga2 | 19.574 | 54 | −298990.54376 | −3.254 | 0.0025 |
| Our DFT code | r2scan+rvv10 | 500 | Hf16Mo8Ga2 | 19.550 | 54 | −298990.54417 | −3.072 | 0.0050 |
| Our DFT code | r2scan+rvv10 | 500 | Hf16Mo8Ga2 | 19.568 | 54 | −298992.10706 | −3.904 | 0.0071 |
